# A search for the full decomposition for S1: CsNa5O3

Its self-consistent runs, the preliminary ones and those for corrections included. Energies and band edges depend on the cutoff and k-points, and different programs and functionals share no zero
| Program | Functional | Cutoff (eV) | Cell | Å³/atom | k-points | Energy (eV) | Pressure (GPa) | Largest force (eV/Å) |
| --- | --- | --- | --- | --- | --- | --- | --- | --- |
| VASP | r2scan+rvv10 (spin) | 500 | Cs2O1 | 33.024 | 8 | −61.83987 |  | 0.0412 |
| VASP | r2scan+rvv10 | 600 | Cs2O1 | 32.076 | 8 | −61.83168 | 0.018 | 0.0028 |
| VASP | r2scan+rvv10 | 600 | Cs2O1 | 32.076 | 28 | −61.84299 | −0.006 | 0.0063 |
| VASP | r2scan+rvv10 (spin) | 500 | Na2O1 | 13.767 | 10 | −16.54426 |  | 0.0000 |
| VASP | r2scan+rvv10 | 600 | Na2O1 | 13.576 | 8 | −16.54384 | −0.017 | 0.0000 |
| VASP | r2scan+rvv10 | 600 | Na2O1 | 13.576 | 29 | −16.54560 | 0.182 | 0.0000 |
| VASP | r2scan+rvv10 (spin) | 500 | Na2Cs6 | 90.679 | 4 | −163.98335 |  | 0.0067 |
| VASP | r2scan+rvv10 | 600 | Na2Cs6 | 87.177 | 6 | −163.98756 | 0.001 | 0.0008 |
| VASP | r2scan+rvv10 | 600 | Na2Cs6 | 87.177 | 12 | −163.95962 | 0.009 | 0.0019 |
| VASP | r2scan+rvv10 (spin) | 500 | Na14Cs12 | 65.944 | 3 | −360.16612 |  | 0.0721 |
| VASP | r2scan+rvv10 (spin) | 600 | Na14Cs12 | 66.887 | 3 | −360.19069 | −0.004 | 0.0061 |
| VASP | r2scan+rvv10 | 500 | Na14Cs12 | 66.887 | 8 | −360.36927 |  | 0.0161 |
| VASP | r2scan+rvv10 (spin) | 500 | Na14Cs12 | 66.887 | 8 | −360.38962 |  | 0.0158 |
| VASP | r2scan+rvv10 (spin) | 600 | Na14Cs12 | 66.887 | 10 | −360.38911 | −0.023 | 0.0236 |
| VASP | r2scan+rvv10 (spin) | 600 | Na14Cs12 | 66.887 | 10 | −360.38945 | −0.024 | 0.0236 |
| VASP | r2scan+rvv10 (spin) | 500 | Cs12Na9 | 78.886 | 2 | −343.85036 |  | 0.0406 |
| VASP | r2scan+rvv10 (spin) | 500 | Cs4Na8 | 56.581 | 6 | −131.14431 |  | 0.0373 |
| VASP | r2scan+rvv10 (spin) | 600 | Cs4Na8 | 57.018 | 6 | −131.27319 | −0.006 | 0.0018 |
| VASP | r2scan+rvv10 (spin) | 600 | Cs4Na8 | 56.973 | 6 | −131.27309 | 0.001 | 0.0024 |
| VASP | r2scan+rvv10 | 500 | Cs4Na8 | 56.973 | 10 | −131.19116 |  | 0.0177 |
| VASP | r2scan+rvv10 (spin) | 500 | Cs4Na8 | 56.973 | 10 | −131.19125 |  | 0.0177 |
| VASP | r2scan+rvv10 (spin) | 600 | Cs4Na8 | 56.973 | 12 | −131.18352 | 0.000 | 0.0299 |
| VASP | r2scan+rvv10 | 600 | Cs4Na8 | 56.844 | 12 | −131.27968 | −0.001 | 0.0012 |
| VASP | r2scan+rvv10 (spin) | 500 | Cs5Na4 | 77.668 | 6 | −144.15423 |  | 0.0705 |
| VASP | r2scan+rvv10 (spin) | 600 | Cs5Na4 | 78.300 | 6 | −144.17170 | −0.003 | 0.0104 |
| VASP | r2scan+rvv10 | 500 | Cs5Na4 | 78.300 | 18 | −144.15867 |  | 0.0133 |
| VASP | r2scan+rvv10 (spin) | 500 | Cs5Na4 | 78.300 | 18 | −144.19995 |  | 0.0138 |
| VASP | r2scan+rvv10 (spin) | 600 | Cs5Na4 | 78.300 | 23 | −144.18503 | −0.008 | 0.0218 |
| VASP | r2scan+rvv10 (spin) | 500 | Cs14Na6 | 89.595 | 4 | −386.92637 |  | 0.0234 |
| VASP | r2scan+rvv10 (spin) | 600 | Cs14Na6 | 89.604 | 4 | −386.86999 | −0.003 | 0.0034 |
| VASP | r2scan+rvv10 | 500 | Cs14Na6 | 89.604 | 6 | −386.64609 |  | 0.0206 |
| VASP | r2scan+rvv10 (spin) | 500 | Cs14Na6 | 89.604 | 6 | −386.86326 |  | 0.0089 |
| VASP | r2scan+rvv10 (spin) | 600 | Cs14Na6 | 89.604 | 9 | −386.87437 | 0.002 | 0.0074 |
| VASP | r2scan+rvv10 (spin) | 500 | Na1Cs4 | 97.651 | 6 | −108.27308 |  | 0.0783 |
| VASP | r2scan+rvv10 | 600 | Na1Cs4 | 98.594 | 6 | −108.29019 | 0.000 | 0.0011 |
| VASP | r2scan+rvv10 | 600 | Na1Cs4 | 98.594 | 21 | −108.22651 | −0.019 | 0.0450 |
| VASP | r2scan+rvv10 (spin) | 500 | Cs10Na4 | 90.667 | 4 | −275.59932 |  | 0.0188 |
| VASP | r2scan+rvv10 (spin) | 600 | Cs10Na4 | 89.936 | 4 | −275.50202 | −0.000 | 0.0043 |
| VASP | r2scan+rvv10 | 600 | Cs10Na4 | 89.936 | 16 | −275.39915 | −0.001 | 0.0088 |
